# Searches of neighbouring compositions: KY6AgAuBr21

DFT here is VASP in r²SCAN+rVV10. “The potential” is a learned interatomic potential.

Y2AgBr7, as DFT relaxed it:
P-1; a 6.984, b 8.924, c 10.628, α 82.7, β 77.6, γ 82.3
Y 2i 0.070 0.360 0.857
Y 2i 0.648 0.201 0.704
Ag 2i 0.223 0.063 0.562
Br 2i 0.105 0.781 0.536
Br 2i 0.959 0.074 0.829
Br 2i 0.755 0.485 0.743
Br 2i 0.469 0.078 0.312
Br 2i 0.159 0.645 0.893
Br 2i 0.678 0.637 0.390
Br 2i 0.395 0.212 0.951
Y has 6 Br at 2.75–2.84 Å; Ag has 6 Br at 2.81–3.04 Å.

The relaxation of Y2AgBr7 on the coarser k-mesh, printed by the script:
step   energy/eV  volume/Å³  force/(eV/Å)  pressure/GPa  cycles
   1  -336.45527    635.029        0.1358         0.516      11
   2  -336.44797     647.81        0.1304          0.22      12
   3  -336.47495    637.659        0.0141         0.013      11

VASP's OSZICAR for Y2AgBr7, on the final 4×3×3 k-mesh:
       N       E                     dE             d eps       ncg     rms          rms(c)
DAV:   1    -0.336553583376E+03   -0.33655E+03   -0.38909E+00  5604   0.113E+01    0.237E+00
DAV:   2    -0.336486524419E+03    0.67059E-01   -0.26268E-01  6496   0.250E+00    0.987E-01
DAV:   3    -0.336476092962E+03    0.10431E-01   -0.92193E-02  6096   0.178E+00    0.129E+00
DAV:   4    -0.336476694099E+03   -0.60114E-03   -0.96683E-03  6896   0.443E-01    0.125E+00
DAV:   5    -0.336476783985E+03   -0.89886E-04   -0.72398E-04  7908   0.189E-01    0.129E+00
DAV:   6    -0.336478316755E+03   -0.15328E-02   -0.22785E-02  7032   0.214E+00    0.887E-01
DAV:   7    -0.336477734417E+03    0.58234E-03   -0.62967E-03  6208   0.563E-01    0.106E+00
DAV:   8    -0.336476623601E+03    0.11108E-02   -0.19987E-03  7304   0.489E-01    0.702E-01
DAV:   9    -0.336476367290E+03    0.25631E-03   -0.16052E-03  6776   0.308E-01    0.322E-01
DAV:  10    -0.336476265368E+03    0.10192E-03   -0.54487E-04  6664   0.304E-01    0.101E-01
DAV:  11    -0.336476288626E+03   -0.23257E-04   -0.21870E-04  6084   0.549E-02    0.493E-02
DAV:  12    -0.336476284089E+03    0.45364E-05   -0.42795E-06  3176   0.157E-02
   1 F= -.33647628E+03 E0= -.33647628E+03  d E =-.913452E-20

YBr4, as DFT relaxed it:
C2/m; a 7.195, b 12.285, c 9.156, α 90.0, β 99.2, γ 90.0
Y 4g 0.500 0.331 0.000
Br 4i 0.358 0.000 0.542
Br 4i 0.903 0.000 0.179
Br 8j 0.646 0.821 0.823
Y has 6 Br at 2.78–2.81 Å; Br–Br contacts of 2.30 Å.

The relaxation of YBr4 on the coarser k-mesh, printed by the script:
step   energy/eV  volume/Å³  force/(eV/Å)  pressure/GPa  cycles
   1   -161.1677    452.673        0.1545        -0.434      13
   2  -161.18737    443.645        0.1696        -0.398      13
   3  -161.21049    431.094        0.2346         -0.31      13
   4  -161.23136    418.177        0.2646        -0.178      12
   5  -161.24763    403.127        0.2168         0.012      12
   6   -161.2532    400.952        0.0986          0.01      13
   7  -161.25318    397.211        0.2946         0.008      11
   8  -161.25347    397.925        0.2676         0.233      12
   9  -161.25871    400.978        0.0213         0.044      11
  10  -161.25857    399.012        0.0158         0.105      13
  11  -161.25883    399.467        0.0055          0.07      14

VASP's OSZICAR for YBr4, on the final 4×4×3 k-mesh:
       N       E                     dE             d eps       ncg     rms          rms(c)
DAV:   1    -0.161282959662E+03   -0.16128E+03   -0.14238E+00  1904   0.676E+00    0.790E-01
DAV:   2    -0.161261200802E+03    0.21759E-01   -0.75674E-02  2544   0.105E+00    0.540E-01
DAV:   3    -0.161259043044E+03    0.21578E-02   -0.15239E-02  2232   0.486E-01    0.859E-01
DAV:   4    -0.161259204466E+03   -0.16142E-03   -0.11660E-03  2480   0.130E-01    0.103E+00
DAV:   5    -0.161259188911E+03    0.15555E-04   -0.16704E-03  2288   0.216E-01    0.577E-01
DAV:   6    -0.161259054441E+03    0.13447E-03   -0.72089E-04  2344   0.112E-01    0.484E-01
DAV:   7    -0.161259042841E+03    0.11600E-04   -0.76133E-05  2536   0.299E-02    0.471E-01
DAV:   8    -0.161259012686E+03    0.30155E-04   -0.34104E-05  2192   0.228E-02    0.348E-01
DAV:   9    -0.161258991952E+03    0.20734E-04   -0.23943E-05  2264   0.186E-02    0.227E-01
DAV:  10    -0.161258984467E+03    0.74857E-05   -0.74269E-06  1808   0.109E-02    0.148E-01
DAV:  11    -0.161258979921E+03    0.45454E-05   -0.85145E-06  1816   0.122E-02    0.601E-02
DAV:  12    -0.161258979630E+03    0.29176E-06   -0.19252E-06  1424   0.579E-03
   1 F= -.16125898E+03 E0= -.16125898E+03  d E =-.679049E-35

Y2Br5, as DFT relaxed it:
P21/m; a 7.917, b 3.922, c 13.160, α 90.0, β 90.7, γ 90.0
Y 2e 0.420 0.750 0.344
Y 2e 0.906 0.750 0.848
Br 2e 0.692 0.750 0.511
Br 2e 0.055 0.750 0.313
Br 2e 0.356 0.750 0.122
Br 2e 0.855 0.750 0.074
Br 2e 0.350 0.750 0.722
Y has 7 Br at 2.82–3.06 Å.

The relaxation of Y2Br5 on the coarser k-mesh, printed by the script:
step   energy/eV  volume/Å³  force/(eV/Å)  pressure/GPa  cycles
   1  -239.21675    427.885        0.1434        -0.123      11
   2  -239.24316    419.351         0.156         0.132      11
   3  -239.28541    410.669        0.1058         0.249      11
   4  -239.29947    407.192        0.0273         0.052      11
   5   -239.3003    408.796        0.0221         0.016      10
   6  -239.30082    408.512        0.0023         0.009      11

VASP's OSZICAR for Y2Br5, on the final 9×4×3 k-mesh:
       N       E                     dE             d eps       ncg     rms          rms(c)
DAV:   1    -0.239373136880E+03   -0.23937E+03   -0.27347E+00  5412   0.767E+00    0.122E+00
DAV:   2    -0.239346793006E+03    0.26344E-01   -0.14695E-01  7312   0.122E+00    0.652E-01
DAV:   3    -0.239343842163E+03    0.29508E-02   -0.27129E-02  6468   0.516E-01    0.837E-01
DAV:   4    -0.239344213533E+03   -0.37137E-03   -0.16098E-03  7416   0.125E-01    0.827E-01
DAV:   5    -0.239344186055E+03    0.27478E-04   -0.93550E-04  6668   0.101E-01    0.355E-01
DAV:   6    -0.239344478177E+03   -0.29212E-03   -0.13723E-03  6424   0.161E-01    0.431E-01
DAV:   7    -0.239344391999E+03    0.86179E-04   -0.16870E-04  6744   0.415E-02    0.257E-01
DAV:   8    -0.239344379315E+03    0.12684E-04   -0.36995E-05  6664   0.188E-02    0.167E-01
DAV:   9    -0.239344375635E+03    0.36802E-05   -0.26591E-05  6280   0.165E-02
   1 F= -.23934438E+03 E0= -.23931712E+03  d E =-.545200E-01

The lowest of them:
Pc; a 7.176, b 13.097, c 13.371, α 90.0, β 90.7, γ 90.0
K 2a 0.420 0.540 0.061
K 2a 0.083 0.040 0.490
Y 2a 0.047 0.717 0.284
Y 2a 0.454 0.783 0.766
Y 2a 0.954 0.584 0.777
Y 2a 0.547 0.916 0.273
Br 2a 0.317 0.814 0.412
Br 2a 0.164 0.724 0.899
Br 2a 0.337 0.776 0.151
Br 2a 0.185 0.686 0.639
Br 2a 0.719 0.914 0.682
Br 2a 0.977 0.570 0.124
Br 2a 0.526 0.930 0.926
Br 2a 0.780 0.586 0.367
Br 2a 0.230 0.959 0.717
Br 2a 0.270 0.541 0.334
Br 2a 0.671 0.649 0.643
Br 2a 0.820 0.824 0.146
Br 2a 0.681 0.676 0.904
Br 2a 0.831 0.851 0.407
K has 8 Br at 3.25–3.83 Å; Y has 7 Br at 2.81–2.92 Å.

The lowest of them:
P21/c; a 7.705, b 8.884, c 10.869, α 90.0, β 90.0, γ 90.0
K 4e 0.526 0.767 0.074
Y 4e 0.950 0.036 0.300
Br 4e 0.637 0.082 0.187
Br 4e 0.231 0.972 0.459
Br 4e 0.899 0.153 0.881
Br 4e 0.820 0.772 0.834
K has 8 Br at 3.17–3.64 Å; Y has 7 Br at 2.74–2.97 Å.

The lowest of them:
P1; a 6.872, b 12.573, c 12.713, α 62.7, β 77.4, γ 87.1
K 0.528 0.974 0.508
K 0.375 0.322 0.769
Y 0.006 0.337 0.166
Y 0.982 0.009 0.830
Y 0.029 0.683 0.478
Y 0.984 0.659 0.845
Y 0.035 0.981 0.177
Y 0.995 0.315 0.518
Br 0.169 0.926 0.396
Br 0.777 0.437 0.985
Br 0.747 0.989 0.051
Br 0.746 0.498 0.543
Br 0.225 0.553 0.017
Br 0.278 0.016 0.946
Br 0.274 0.493 0.467
Br 0.193 0.758 0.229
Br 0.250 0.276 0.330
Br 0.247 0.853 0.770
Br 0.248 0.611 0.671
Br 0.300 0.168 0.628
Br 0.269 0.209 0.073
Br 0.760 0.719 0.670
Br 0.761 0.136 0.241
Br 0.880 0.250 0.775
Br 0.722 0.815 0.365
Br 0.733 0.792 0.930
Br 0.755 0.382 0.341
Br 0.820 0.077 0.621
K has 7 or 8 Br at 3.14–3.65 Å; Y has 6 or 7 Br at 2.74–2.94 Å.

The lowest of them:
Ama2; a 8.909, b 22.875, c 8.289, α 90.0, β 90.0, γ 90.0
K 8c 0.510 0.300 0.606
K 4a 0.000 0.000 0.996
Y 4b 0.250 0.116 0.614
Y 4b 0.250 0.391 0.963
Br 8c 0.951 0.422 0.867
Br 8c 0.547 0.153 0.713
Br 4b 0.750 0.009 0.672
Br 4b 0.750 0.395 0.458
Br 4b 0.750 0.094 0.118
Br 4b 0.250 0.274 0.877
Br 4b 0.250 0.219 0.429
K has 8 or 9 Br at 3.25–3.58 Å; Y has 7 Br at 2.78–2.93 Å.

The lowest states of the two searches for YAgBr4, in the potential:
group  atoms  Å³/atom  meV/atom
P2/c      24    29.78       0.0
P2/c      24    29.78       0.0
P-1       12    29.81       0.0
P1        24    29.88       0.0
P1        24    29.88       0.1
P2/c      24    29.81       0.1
P-1       24    29.91       0.2
P-1       24    29.82       0.2
Cc        24    29.92       0.2
P-1       24    29.90       0.2
P-1       24    29.88       0.3
C2/c      12    29.82       0.3

The lowest of them:
P21/c; a 6.304, b 16.399, c 6.914, α 90.0, β 90.0, γ 90.0
Y 4e 0.500 0.678 0.750
Ag 4e 0.499 0.447 0.750
Br 4e 0.240 0.067 0.579
Br 4e 0.749 0.306 0.918
Br 4e 0.251 0.195 0.082
Br 4e 0.239 0.567 0.579
Y has 6 Br at 2.73–2.86 Å; Ag has 6 Br at 2.81–3.03 Å.

The lowest states of the two searches for Y2AgBr7, in the potential:
group  atoms  Å³/atom  meV/atom
P-1       20    31.75       0.0
P1        20    31.52       0.1
P1        20    32.22      14.1
P-1       20    28.92      16.8
Cc        20    28.91      16.8
C2/m      10    31.34      17.0
P1        20    32.41      17.4
Cc        20    31.87      19.3
P1        20    31.55      19.7
P1        10    31.62      20.0
P1        20    29.39      24.3
P1        20    29.40      24.9

The lowest of them:
P1; a 6.962, b 8.911, c 10.640, α 82.0, β 77.8, γ 82.3
Y 0.073 0.859 0.860
Y 0.935 0.136 0.143
Y 0.650 0.703 0.710
Y 0.359 0.293 0.294
Ag 0.229 0.560 0.559
Ag 0.780 0.436 0.444
Br 0.110 0.279 0.532
Br 0.961 0.575 0.833
Br 0.759 0.985 0.745
Br 0.478 0.568 0.313
Br 0.160 0.144 0.894
Br 0.684 0.131 0.389
Br 0.898 0.718 0.472
Br 0.048 0.420 0.170
Br 0.398 0.710 0.954
Br 0.530 0.427 0.690
Br 0.849 0.851 0.110
Br 0.249 0.010 0.259
Br 0.325 0.865 0.615
Br 0.610 0.285 0.049
Y has 6 Br at 2.74–2.82 Å; Ag has 6 Br at 2.80–3.12 Å.

The lowest states of the two searches for KYAgBr5, in the potential:
group    atoms  Å³/atom  meV/atom
P212121     32    29.86       0.0
P212121     32    29.86       0.0
P1          16    30.04       4.0
P1          16    30.04       4.0
P-1         16    31.36       6.3
P-1         32    31.55       7.2
P-1         32    31.55       7.2
P1          32    30.19       8.0
Cc          32    29.11       8.1
P1          32    30.25       8.2
P-1         32    31.44       8.5
P-1         32    31.14       8.9

The lowest of them:
P1; a 8.620, b 8.796, c 12.605, α 90.0, β 90.0, γ 90.0
K 0.923 0.201 0.179
K 0.670 0.232 0.679
K 0.170 0.701 0.842
K 0.424 0.731 0.342
Y 0.964 0.909 0.509
Y 0.129 0.409 0.513
Y 0.464 0.023 0.013
Y 0.630 0.523 0.009
Ag 0.969 0.651 0.195
Ag 0.125 0.153 0.827
Ag 0.626 0.782 0.696
Ag 0.469 0.281 0.326
Br 0.221 0.717 0.571
Br 0.179 0.435 0.293
Br 0.463 0.423 0.510
Br 0.229 0.103 0.535
Br 0.063 0.891 0.296
Br 0.915 0.936 0.728
Br 0.631 0.922 0.512
Br 0.864 0.603 0.486
Br 0.031 0.391 0.726
Br 0.872 0.216 0.450
Br 0.730 0.830 0.986
Br 0.531 0.542 0.796
Br 0.963 0.510 0.012
Br 0.722 0.216 0.950
Br 0.415 0.997 0.793
Br 0.563 0.041 0.226
Br 0.131 0.010 0.010
Br 0.372 0.716 0.071
Br 0.679 0.497 0.228
Br 0.365 0.330 0.035
K has 8 Br at 3.25–3.46 Å; Y has 7 Br at 2.81–2.91 Å; Ag has 4 Br at 2.59–2.91 Å.

The lowest states of the two searches for KY2AgBr8, in the potential:
group  atoms  Å³/atom  meV/atom
Cmc21     24    32.14       0.0
P1        48    30.26       1.4
P-1       24    30.06       2.3
P-1       24    30.07       2.3
P1        48    30.09       2.6
P1        48    30.08       2.7
P1        48    30.13       3.1
P-1       48    34.14       3.2
P21       24    33.54       3.3
P-1       24    34.16       3.3
P-1       24    34.22       3.3
P21       24    32.83       3.8

The lowest of them:
Cmc21; a 4.142, b 26.358, c 14.133, α 90.0, β 90.0, γ 90.0
K 4a 0.500 0.440 0.971
Y 4a 0.000 0.426 0.311
Y 4a 0.000 0.313 0.695
Ag 4a 0.500 0.200 0.534
Br 4a 0.000 0.468 0.485
Br 4a 0.000 0.264 0.519
Br 4a 0.000 0.360 0.869
Br 4a 0.000 0.389 0.125
Br 4a 0.500 0.375 0.633
Br 4a 0.500 0.360 0.357
Br 4a 0.000 0.252 0.255
Br 4a 0.000 0.006 0.754
K has 7 Br at 3.19–3.53 Å; Y has 6 Br at 2.70–2.84 Å; Ag has 4 Br at 2.68–2.81 Å.

The lowest states of the two searches for KY3Ag2Br12, in the potential:
group  atoms  Å³/atom  meV/atom
Pmc21     36    30.67       0.0
Pc        36    30.67       0.0
Cm        36    30.66       1.6
P1        18    30.66       1.6
P1        36    30.71       2.0
P1        36    30.72       2.0
P1        36    30.74       2.9
Pm        36    30.72       3.6
P1        36    30.72       3.6
P1        36    31.26       5.0
Cm        36    31.36       5.3
P1        36    31.73       7.2

The lowest of them:
Pc; a 4.118, b 21.594, c 12.418, α 90.0, β 90.0, γ 90.0
K 2a 0.085 0.345 0.112
Y 2a 0.584 0.242 0.409
Y 2a 0.083 0.955 0.288
Y 2a 0.585 0.445 0.806
Ag 2a 0.582 0.126 0.066
Ag 2a 0.085 0.260 0.777
Br 2a 0.084 0.330 0.392
Br 2a 0.085 0.404 0.672
Br 2a 0.584 0.000 0.919
Br 2a 0.083 0.061 0.168
Br 2a 0.585 0.258 0.628
Br 2a 0.585 0.234 0.184
Br 2a 0.585 0.325 0.904
Br 2a 0.084 0.157 0.910
Br 2a 0.085 0.155 0.425
Br 2a 0.584 0.094 0.665
Br 2a 0.085 0.524 0.450
Br 2a 0.585 0.558 0.716
K has 8 Br at 3.21–3.50 Å; Y has 6 Br at 2.69–2.85 Å; Ag has 5 or 6 Br at 2.76–3.27 Å.

The lowest states of the two searches for KY4AgBr14, in the potential:
group  atoms  Å³/atom  meV/atom
P1        60    30.81       0.0
P1        60    30.86       1.0
P1        60    30.81       1.1
P1        60    30.70       1.4
P1        60    30.99       1.7
P1        60    30.99       1.8
P1        60    30.87       2.0
P1        60    31.17       2.3
P1        60    31.18       2.3
P1        60    31.16       2.3
P1        60    31.22       3.5
P1        60    30.90       3.8

The lowest of them:
P1; a 7.114, b 16.394, c 16.770, α 105.4, β 99.0, γ 94.2
K 0.995 0.530 0.080
K 0.354 0.164 0.617
K 0.725 0.828 0.293
Y 0.546 0.694 0.955
Y 0.196 0.644 0.430
Y 0.105 0.845 0.079
Y 0.613 0.516 0.291
Y 0.937 0.371 0.622
Y 0.410 0.327 0.078
Y 0.498 0.490 0.760
Y 0.850 0.208 0.939
Y 0.147 0.057 0.272
Y 0.800 0.004 0.742
Y 0.729 0.182 0.407
Y 0.244 0.855 0.620
Ag 0.736 0.711 0.689
Ag 0.199 0.357 0.359
Ag 0.612 0.989 0.009
Br 0.723 0.359 0.211
Br 0.282 0.545 0.888
Br 0.925 0.626 0.278
Br 0.453 0.520 0.438
Br 0.469 0.670 0.776
Br 0.787 0.568 0.904
Br 0.438 0.670 0.315
Br 0.935 0.496 0.411
Br 0.847 0.805 0.930
Br 0.312 0.706 0.083
Br 0.517 0.512 0.117
Br 0.240 0.418 0.224
Br 0.356 0.844 0.957
Br 0.819 0.724 0.107
Br 0.065 0.153 0.811
Br 0.622 0.339 0.490
Br 0.119 0.357 0.961
Br 0.564 0.166 0.031
Br 0.102 0.281 0.474
Br 0.830 0.187 0.582
Br 0.629 0.346 0.957
Br 0.105 0.212 0.085
Br 0.241 0.486 0.614
Br 0.726 0.354 0.746
Br 0.561 0.131 0.795
Br 0.879 0.028 0.923
Br 0.782 0.531 0.668
Br 0.234 0.340 0.737
Br 0.519 0.744 0.552
Br 0.823 0.951 0.147
Br 0.534 0.971 0.590
Br 0.992 0.856 0.743
Br 0.290 0.013 0.121
Br 0.222 0.882 0.257
Br 0.044 0.996 0.618
Br 0.501 0.894 0.770
Br 0.404 0.206 0.290
Br 0.909 0.029 0.387
Br 0.117 0.815 0.442
Br 0.056 0.686 0.581
Br 0.883 0.175 0.260
Br 0.421 0.072 0.420
K has 8 or 9 Br at 3.27–3.85 Å; Y has 7 Br at 2.76–2.99 Å; Ag has 5 Br at 2.70–3.16 Å.

The lowest states of the two searches for KY6Ag2Br21, in the potential:
group  atoms  Å³/atom  meV/atom
P1        60    29.62       0.0
P1        60    29.77       0.1
P1        60    29.78       0.2
P1        60    29.78       0.4
P1        60    29.77       1.0
P1        60    29.65       1.2
Cc        60    32.30       4.1
Cm        30    32.40       4.2
P1        60    32.36       4.4
P1        60    32.29       4.6
Cm        60    32.29       5.3
P1        60    29.62       5.9

The lowest of them:
P1; a 12.941, b 13.148, c 13.251, α 105.5, β 110.2, γ 110.5
K 0.273 0.229 0.311
K 0.194 0.506 0.918
Y 0.335 0.972 0.010
Y 0.141 0.811 0.185
Y 0.835 0.174 0.792
Y 0.638 0.022 0.966
Y 0.346 0.306 0.686
Y 0.129 0.122 0.836
Y 0.846 0.528 0.479
Y 0.644 0.349 0.636
Y 0.332 0.633 0.343
Y 0.145 0.472 0.519
Y 0.834 0.851 0.133
Y 0.638 0.683 0.301
Ag 0.673 0.724 0.676
Ag 0.735 0.115 0.373
Ag 0.263 0.876 0.615
Ag 0.795 0.464 0.079
Br 0.604 0.797 0.498
Br 0.367 0.011 0.244
Br 0.125 0.239 0.479
Br 0.883 0.982 0.804
Br 0.164 0.742 0.975
Br 0.374 0.664 0.574
Br 0.669 0.135 0.551
Br 0.319 0.850 0.419
Br 0.391 0.157 0.524
Br 0.820 0.259 0.011
Br 0.042 0.950 0.093
Br 0.858 0.751 0.506
Br 0.592 0.005 0.737
Br 0.591 0.352 0.829
Br 0.520 0.159 0.999
Br 0.343 0.341 0.906
Br 0.101 0.577 0.152
Br 0.039 0.528 0.665
Br 0.204 0.064 0.655
Br 0.870 0.322 0.361
Br 0.705 0.488 0.236
Br 0.289 0.168 0.070
Br 0.089 0.291 0.984
Br 0.806 0.597 0.686
Br 0.984 0.184 0.674
Br 0.866 0.080 0.160
Br 0.615 0.327 0.409
Br 0.444 0.487 0.292
Br 0.486 0.457 0.603
Br 0.147 0.404 0.300
Br 0.114 0.896 0.801
Br 0.032 0.868 0.328
Br 0.421 0.710 0.195
Br 0.869 0.652 0.022
Br 0.662 0.804 0.892
Br 0.322 0.518 0.750
Br 0.368 0.844 0.818
Br 0.791 0.925 0.341
Br 0.062 0.634 0.451
Br 0.879 0.407 0.820
Br 0.614 0.647 0.074
Br 0.556 0.955 0.124
K has 9 Br at 3.18–3.77 Å; Y has 7 Br at 2.79–2.99 Å; Ag has 4 or 5 Br at 2.73–3.13 Å.

The lowest states of the two searches for YBr3, in the potential:
group  atoms  Å³/atom  meV/atom
R-3        8    34.01       0.0
R-3        8    34.03       0.0
P-31c     16    34.04       0.0
P-31c     16    34.02       0.0
P-1       16    34.17       0.3
P-1       24    34.12       0.4
P-1       24    34.12       0.4
Cmc21     16    34.17       0.6
Cmc21     16    34.16       0.6
C2/m       8    34.30       0.6
C2/m       8    34.32       0.6
C2        48    34.17       0.7

The lowest of them:
R-3; a 7.055, b 7.055, c 18.940, α 90.0, β 90.0, γ 120.0
Y 6c 0.333 0.667 0.333
Br 18f 0.018 0.333 0.250
Y has 6 Br at 2.78 Å.
